# A molecule's splitting by DFT for F1-1: KY6AgAuBr21

Its self-consistent runs, the preliminary ones and those for corrections included. Energies and band edges depend on the cutoff and k-points, and different programs and functionals share no zero. A gap that is reported also takes in k-points off these meshes
| Program | Functional | Cutoff (eV) | Cell | Å³/atom | k-points | Energy (eV) | Band edges on its mesh (eV) | Pressure (GPa) | Largest force (eV/Å) |
| --- | --- | --- | --- | --- | --- | --- | --- | --- | --- |
| Our DFT code | r2scan | 500 | K2Ag2Y12Au2Br42 | 33.455 | 6 | −208349.55406 | 2.9617 6.2943 | 0.637 | 0.0288 |
| Our DFT code | r2scan | 500 | K2Ag2Y12Au2Br42 | 33.455 | 6 | −208349.55679 | 2.9462 6.2972 | 0.693 | 0.0011 |
| Our DFT code | r2scan | 500 | K2Ag2Y12Au2Br42 | 33.455 | 13 | −208349.55701 | 2.9462 6.2926 | 0.693 | 0.0011 |
| Our DFT code | r2scan | 500 | Br42K2Ag2Au2Y12 | 98.112 | 2 | −208346.44131 | −3.2495 −0.2612 | 0.015 | 0.8175 |
| Our DFT code | r2scan | 500 | O1H2 | 650.000 | 1 | −600.36901 | −7.5530 −0.3188 | −0.000 | 0.0027 |
| Our DFT code | r2scan | 500 | Br42K2Ag2Au2Y12O1H2 | 93.440 | 2 | −208944.21715 | −3.0882 −2.2881 | 0.134 | 1.3006 |
| Our DFT code | r2scan | 500 | Br42K2Ag2Au2Y12 | 98.112 | 2 | −208346.44110 | −3.2506 −0.2596 | 0.015 | 0.8167 |
| Our DFT code | r2scan | 500 | Br42K2Ag2Au2Y12O1H2 | 93.440 | 2 | −208944.80065 | −3.0537 −2.3602 | 0.084 | 1.5959 |
| Our DFT code | r2scan | 500 | Br42K2Ag2Au2Y12O1H2 | 93.440 | 2 | −208944.96730 | −3.0528 −2.4244 | 0.070 | 2.2179 |
| Our DFT code | r2scan | 500 | Br42K2Ag2Au2Y12O1H2 | 93.440 | 2 | −208945.08516 | −3.0476 −2.4259 | 0.043 | 0.8513 |
| Our DFT code | r2scan | 500 | Br42K2Ag2Au2Y12O1H2 | 93.440 | 2 | −208945.17135 | −3.0381 −2.3784 | 0.027 | 0.8510 |
| Our DFT code | r2scan | 500 | Br42K2Ag2Au2Y12O1H2 | 93.440 | 2 | −208945.23991 | −3.0352 −2.3447 | 0.008 | 0.8503 |
| Our DFT code | r2scan | 500 | Br42K2Ag2Au2Y12O1H2 | 93.440 | 2 | −208945.29922 | −3.0251 −2.3419 | 0.009 | 0.8537 |
| Our DFT code | r2scan | 500 | Br42K2Ag2Au2Y12O1H2 | 93.440 | 2 | −208945.33534 | −3.0143 −2.3854 | 0.003 | 0.8537 |
| Our DFT code | r2scan | 500 | Br42K2Ag2Au2Y12O1H2 | 93.440 | 2 | −208945.35165 | −3.0154 −2.3834 | 0.011 | 0.8533 |
| Our DFT code | r2scan | 500 | Br42K2Ag2Au2Y12O1H2 | 93.440 | 2 | −208945.36943 | −3.0161 −2.3809 | 0.018 | 0.8528 |
| Our DFT code | r2scan | 500 | Br42K2Ag2Au2Y12O1H2 | 93.440 | 2 | −208946.85420 | −3.1740 −0.1694 | 0.011 | 0.8192 |
| Our DFT code | r2scan | 500 | Br42K2Ag2Au2Y12O1H2 | 93.440 | 2 | −208946.86790 | −3.1768 −0.1734 | 0.014 | 0.8197 |
| Our DFT code | r2scan | 500 | Br42K2Ag2Au2Y12O1H2 | 93.440 | 2 | −208946.88441 | −3.1717 −0.1676 | 0.015 | 0.8198 |
| Our DFT code | r2scan | 500 | Br42K2Ag2Au2Y12O1H2 | 93.440 | 2 | −208946.90497 | −3.1686 −0.1645 | 0.015 | 0.8201 |
| Our DFT code | r2scan | 500 | Br42K2Ag2Au2Y12O1H2 | 93.440 | 2 | −208946.92779 | −3.1672 −0.1631 | 0.016 | 0.8204 |
| Our DFT code | r2scan | 500 | Br42K2Ag2Au2Y12O1H2 | 93.440 | 2 | −208946.95486 | −3.1645 −0.1604 | 0.017 | 0.8208 |
| Our DFT code | r2scan | 500 | Br42K2Ag2Au2Y12O1H2 | 93.440 | 2 | −208946.97866 | −3.1617 −0.1579 | 0.020 | 0.8211 |
| Our DFT code | r2scan | 500 | Br42K2Ag2Au2Y12O1H2 | 93.440 | 2 | −208947.00419 | −3.1599 −0.1554 | 0.024 | 0.8211 |
| Our DFT code | r2scan | 500 | Br42K2Ag2Au2Y12O1H2 | 93.440 | 2 | −208947.02713 | −3.1579 −0.1528 | 0.029 | 0.8209 |
| Our DFT code | r2scan | 500 | Br42K2Ag2Au2Y12O1H2 | 93.440 | 2 | −208947.05785 | −3.1540 −0.1495 | 0.032 | 0.8206 |
| Our DFT code | r2scan | 500 | Br42K2Ag2Au2Y12O1H2 | 93.440 | 2 | −208947.09895 | −3.1529 −0.1473 | 0.040 | 0.8198 |
| Our DFT code | r2scan | 500 | Br42K2Ag2Au2Y12O1H2 | 93.440 | 2 | −208947.14073 | −3.1495 −0.1448 | 0.047 | 0.8199 |
| Our DFT code | r2scan | 500 | Br42K2Ag2Au2Y12O1H2 | 93.440 | 2 | −208947.17168 | −3.1425 −0.1413 | 0.060 | 0.8498 |
| Our DFT code | r2scan | 500 | Br42K2Ag2Au2Y12O1H2 | 93.440 | 2 | −208947.17296 | −3.1374 −0.1441 | 0.067 | 0.8386 |
| Our DFT code | r2scan | 500 | Br42K2Ag2Au2Y12O1H2 | 93.440 | 2 | −208947.16398 | −3.1378 −0.1490 | 0.062 | 0.8313 |
| Our DFT code | r2scan | 500 | Br42K2Ag2Au2Y12O1H2 | 93.440 | 2 | −208947.14809 | −3.1405 −0.1559 | 0.059 | 0.8352 |
| Our DFT code | r2scan | 500 | Br42K2Ag2Au2Y12O1H2 | 93.440 | 2 | −208947.10581 | −3.1384 −0.1590 | 0.083 | 0.9068 |
| Our DFT code | r2scan | 500 | Br42K2Ag2Au2Y12O1H2 | 93.440 | 2 | −208946.97010 | −3.1382 −0.1688 | 0.083 | 1.5759 |
| Our DFT code | r2scan | 500 | Br42K2Ag2Au2Y12O1H2 | 93.440 | 2 | −208946.72830 | −3.1324 −0.1820 | 0.133 | 2.0626 |
| Our DFT code | r2scan | 500 | Br42K2Ag2Au2Y12O1H2 | 93.440 | 2 | −208946.12537 | −3.1315 −0.1956 | 0.125 | 3.3749 |
| Our DFT code | r2scan | 500 | Br42K2Ag2Au2Y12O1H2 | 93.440 | 2 | −208944.89596 | −3.1214 −1.0222 | 0.119 | 2.2741 |
| Our DFT code | r2scan | 500 | Br42K2Ag2Au2Y12O1H2 | 93.440 | 2 | −208944.32543 | −3.0999 −1.9779 | 0.129 | 1.2110 |
| Our DFT code | r2scan | 500 | Br42K2Ag2Au2Y12O1H2 | 93.440 | 2 | −208944.19337 | −3.0833 −2.4086 | 0.135 | 1.3974 |
| Our DFT code | r2scan | 500 | Br42K2Ag2Au2Y12O1H2 | 93.440 | 2 | −208944.20738 | −3.0782 −2.5531 | 0.138 | 1.5478 |
| Our DFT code | r2scan | 500 | Br42K2Ag2Au2Y12O1H2 | 93.440 | 2 | −208944.29107 | −3.0815 −2.5444 | 0.141 | 1.5807 |
| Our DFT code | r2scan | 500 | Br42K2Ag2Au2Y12O1H2 | 93.440 | 2 | −208944.45427 | −3.0859 −2.4519 | 0.143 | 1.6491 |
| Our DFT code | r2scan | 500 | Br42K2Ag2Au2Y12O1H2 | 93.440 | 2 | −208944.70976 | −3.0767 −2.2495 | 0.106 | 1.2707 |
| Our DFT code | r2scan | 500 | Br42K2Ag2Au2Y12O1H2 | 93.440 | 2 | −208944.96527 | −3.0590 −2.5506 | 0.037 | 0.8476 |
| Our DFT code | r2scan | 500 | Br42K2Ag2Au2Y12O1H2 | 93.440 | 2 | −208945.09622 | −3.0435 −2.4168 | 0.006 | 1.7452 |
| Our DFT code | r2scan | 500 | Br42K2Ag2Au2Y12O1H2 | 93.440 | 2 | −208945.18227 | −3.0349 −2.2943 | 0.032 | 0.8513 |
| Our DFT code | r2scan | 500 | Br42K2Ag2Au2Y12O1H2 | 93.440 | 2 | −208945.22416 | −3.0301 −2.3045 | 0.021 | 0.8522 |
| Our DFT code | r2scan | 500 | Br42K2Ag2Au2Y12O1H2 | 93.440 | 2 | −208945.27833 | −3.0211 −2.3096 | 0.016 | 0.8540 |
| Our DFT code | r2scan | 500 | Br42K2Ag2Au2Y12O1H2 | 93.440 | 2 | −208945.32406 | −3.0199 −2.3558 | 0.010 | 0.8532 |
| Our DFT code | r2scan | 500 | Br42K2Ag2Au2Y12O1H2 | 93.440 | 2 | −208945.35829 | −3.0160 −2.3664 | 0.007 | 0.8535 |
| Our DFT code | r2scan | 500 | Br42K2Ag2Au2Y12O1H2 | 93.440 | 2 | −208945.38422 | −3.0164 −2.3619 | 0.011 | 0.8518 |
| Our DFT code | r2scan | 500 | Br42K2Ag2Au2Y12O1H2 | 93.440 | 2 | −208947.32484 | −3.3077 −0.2825 | 0.022 | 0.7995 |
| Our DFT code | r2scan | 500 | Br42K2Ag2Au2Y12O1H2 | 93.440 | 2 | −208947.29495 | −3.1462 −0.3025 | 0.019 | 0.8747 |
| Our DFT code | r2scan | 500 | Br42K2Ag2Au2Y12O1H2 | 93.440 | 2 | −208947.30070 | −3.2735 −0.2742 | 0.020 | 0.8102 |
| Our DFT code | r2scan | 500 | Br42K2Ag2Au2Y12O1H2 | 93.440 | 2 | −208947.30028 | −3.2755 −0.2712 | 0.021 | 0.8060 |
| Our DFT code | r2scan | 500 | Br42K2Ag2Au2Y12O1H2 | 93.440 | 2 | −208947.28829 | −3.2439 −0.2864 | 0.019 | 0.8444 |
| Our DFT code | r2scan | 500 | Br42K2Ag2Au2Y12O1H2 | 93.440 | 2 | −208947.84409 | −3.1491 −0.1741 | 0.015 | 0.8254 |
| Our DFT code | r2scan | 500 | Br42K2Ag2Au2Y12O1H2 | 93.440 | 2 | −208947.35497 | −3.2539 −0.2758 | 0.022 | 0.8506 |
| Our DFT code | r2scan | 500 | Br42K2Ag2Au2Y12O1H2 | 93.440 | 2 | −208946.81802 | −3.0651 −1.4093 | 0.009 | 0.8612 |
| Our DFT code | r2scan | 500 | Br42K2Ag2Au2Y12O1H2 | 93.440 | 4 | −208946.81852 | −3.0657 −1.4093 | 0.009 | 0.8612 |
| Our DFT code | r2scan | 500 | Br42K2Ag2Au2Y12 | 98.112 | 4 | −208346.44160 | −3.2527 −0.2596 | 0.015 | 0.8167 |
